# The insertion of one atom for S2: Pd2SCl6

Its self-consistent runs, the preliminary ones and those for corrections included. Energies and band edges depend on the cutoff and k-points, and different programs and functionals share no zero
| Program | Functional | Cutoff (eV) | Cell | Å³/atom | k-points | Energy (eV) | Pressure (GPa) | Largest force (eV/Å) |
| --- | --- | --- | --- | --- | --- | --- | --- | --- |
| VASP | r2scan+rvv10 | 600 | Pd4S2Cl12H1 | 23.876 | 6 | −181.91550 | 0.490 | 0.3948 |
| VASP | r2scan+rvv10 (spin) | 600 | Pd4S2Cl12H1 | 23.876 | 6 | −182.19191 | 0.519 | 0.3695 |
| VASP | r2scan+rvv10 (spin) | 600 | Pd4S2Cl12H1 | 23.678 | 6 | −182.29799 | −0.018 | 0.0336 |
| VASP | r2scan+rvv10 | 600 | Pd4S2Cl12H1 | 23.697 | 6 | −181.52063 | 1.041 | 1.9270 |
| VASP | r2scan+rvv10 (spin) | 600 | Pd4S2Cl12H1 | 23.697 | 6 | −181.58638 | 1.099 | 1.8771 |
| VASP | r2scan+rvv10 (spin) | 600 | Pd4S2Cl12H1 | 23.764 | 6 | −181.82260 | −0.012 | 0.0354 |
| VASP | r2scan+rvv10 (spin) | 600 | Pd4S2Cl12H1 | 23.648 | 6 | −182.29829 | 0.004 | 0.0185 |
| VASP | r2scan+rvv10 (spin) | 600 | Pd4S2Cl12H1 | 23.651 | 6 | −182.29816 | 0.010 | 0.0381 |
| VASP | r2scan+rvv10 (spin) | 600 | Pd4S2Cl12H1 | 23.654 | 6 | −182.29819 | 0.008 | 0.0286 |
| VASP | r2scan+rvv10 (spin) | 600 | Pd4S2Cl12H1 | 23.648 | 6 | −182.29838 | −0.001 | 0.0091 |
| VASP | r2scan+rvv10 (spin) | 600 | Pd4S2Cl12H1 | 23.648 | 19 | −182.29853 | 0.096 | 0.0070 |
| VASP | r2scan+rvv10 | 600 | Pd4S2Cl12 | 24.732 | 6 | −178.91000 | −0.003 | 0.0051 |
| VASP | r2scan+rvv10 | 600 | Pd4S2Cl12 | 24.732 | 19 | −178.91590 | 0.085 | 0.0198 |
| VASP | r2scan+rvv10 (spin) | 600 | Pd4S2Cl12 | 24.716 | 6 | −178.90959 | 0.008 | 0.0335 |
| VASP | r2scan+rvv10 (spin) | 600 | Pd4S2Cl12 | 24.765 | 6 | −178.90976 | −0.010 | 0.0264 |
| VASP | r2scan+rvv10 | 600 | Pd4S2Cl12 | 24.716 | 19 | −178.91554 | 0.109 | 0.0418 |
